# A search for the first reaction for F1-1: Na3Hg2HN6O19

Its self-consistent runs, the preliminary ones and those for corrections included. Energies and band edges depend on the cutoff and k-points, and different programs and functionals share no zero
| Program | Functional | Cutoff (eV) | Cell | Å³/atom | k-points | Energy (eV) | Pressure (GPa) | Largest force (eV/Å) |
| --- | --- | --- | --- | --- | --- | --- | --- | --- |
| VASP | r2scan+rvv10 (spin) | 500 | Hg8N16O48 | 12.807 | 5 | −836.30479 |  | 0.3047 |
| VASP | r2scan+rvv10 | 600 | Hg8N16O48 | 12.171 | 3 | −836.84717 | −0.007 | 0.0285 |
| VASP | r2scan+rvv10 | 600 | Hg8N16O48 | 12.171 | 12 | −836.84722 | −0.130 | 0.0300 |
| VASP | r2scan+rvv10 (spin) | 500 | Na2N2O6 | 12.126 | 10 | −69.59140 |  | 0.1791 |
| VASP | r2scan+rvv10 | 600 | Na2N2O6 | 11.753 | 5 | −69.64188 | 0.066 | 0.0076 |
| VASP | r2scan+rvv10 | 600 | Na2N2O6 | 11.753 | 28 | −69.64215 | −0.051 | 0.0074 |
| VASP | r2scan+rvv10 (spin) | 500 | Hg4H4N4O16 | 12.460 | 8 | −351.86076 |  | 0.2317 |
| VASP | r2scan+rvv10 | 600 | Hg4H4N4O16 | 11.598 | 6 | −352.13452 | 0.015 | 0.0344 |
| VASP | r2scan+rvv10 | 600 | Hg4H4N4O16 | 11.598 | 26 | −352.13470 | −0.122 | 0.0335 |
| VASP | r2scan+rvv10 (spin) | 500 | Ge2O4 | 9.317 | 24 | −61.27382 |  | 0.2154 |
| VASP | r2scan+rvv10 | 600 | Ge2O4 | 9.285 | 16 | −61.29690 | −0.192 | 0.0018 |
| VASP | r2scan+rvv10 | 600 | Ge2O4 | 9.285 | 72 | −61.30058 | 0.059 | 0.0069 |
| VASP | r2scan+rvv10 (spin) | 500 | Hg8N4O16 | 15.339 | 6 | −529.36354 |  | 0.2164 |
| VASP | r2scan+rvv10 | 600 | Hg8N4O16 | 14.704 | 6 | −529.59455 | 0.061 | 0.0296 |
| VASP | r2scan+rvv10 | 600 | Hg8N4O16 | 14.704 | 22 | −529.59378 | −0.003 | 0.0310 |
